# More states and competing phases in DFT: GdTc4Pt12

DFT here is VASP in r²SCAN+rVV10.

S2, as DFT relaxed it:
Cm; a 16.262, b 3.890, c 16.581, α 90.0, β 90.1, γ 90.0
Gd 2a 0.095 0.500 0.002
Gd 2a 0.354 0.000 0.941
Tc 2a 0.449 0.500 0.591
Tc 2a 0.418 0.000 0.689
Tc 2a 0.056 0.500 0.615
Tc 2a 0.143 0.000 0.272
Tc 2a 0.011 0.000 0.352
Tc 2a 0.217 0.500 0.531
Tc 2a 0.322 0.000 0.558
Tc 2a 0.037 0.500 0.252
Pt 2a 0.240 0.000 0.416
Pt 2a 0.178 0.500 0.161
Pt 2a 0.003 0.500 0.844
Pt 2a 0.293 0.000 0.189
Pt 2a 0.393 0.000 0.330
Pt 2a 0.214 0.000 0.040
Pt 2a 0.060 0.000 0.133
Pt 2a 0.269 0.500 0.302
Pt 2a 0.088 0.000 0.501
Pt 2a 0.118 0.000 0.875
Pt 2a 0.033 0.000 0.727
Pt 2a 0.332 0.500 0.073
Pt 2a 0.447 0.000 0.102
Pt 2a 0.235 0.500 0.897
Pt 2a 0.178 0.000 0.637
Pt 2a 0.358 0.500 0.449
Pt 2a 0.388 0.500 0.812
Pt 2a 0.473 0.000 0.475
Pt 2a 0.269 0.000 0.783
Pt 2a 0.124 0.500 0.386
Pt 2a 0.417 0.500 0.218
Pt 2a 0.303 0.500 0.668
Pt 2a 0.152 0.500 0.751
Pt 2a 0.474 0.500 0.973
Gd has 14 neighbours at 2.80–3.89 Å; Tc has 11 or 12 neighbours at 2.51–2.98 Å; Pt has 3 to 12 neighbours at 2.62–3.06 Å, not counting longer bonds.

The relaxation of S2 on the coarser k-mesh, printed by the script:
step    energy/eV  volume/Å³  force/(eV/Å)  pressure/GPa  cycles
   1  -1525.01304    522.595        0.6341          0.07      55
   2  -1525.09481    524.105        0.0868         0.183      17
   3  -1525.09647    524.445        0.0151        -0.012      20

VASP's OSZICAR for S2, on the final 9×4×2 k-mesh:
       N       E                     dE             d eps       ncg     rms          rms(c)
DAV:   1     0.127091890226E+05    0.12709E+05   -0.38747E+05 61215   0.256E+03
DAV:   2     0.343811225075E+02   -0.12675E+05   -0.12278E+05 59700   0.101E+03
DAV:   3    -0.171639203266E+04   -0.17508E+04   -0.16295E+04 71175   0.370E+02
DAV:   4    -0.191679515117E+04   -0.20040E+03   -0.18094E+03 77730   0.130E+02
DAV:   5    -0.193666864141E+04   -0.19873E+02   -0.18474E+02 90930   0.376E+01
DAV:   6    -0.193806032387E+04   -0.13917E+01   -0.13378E+01 97050   0.948E+00    0.427E+02
DAV:   7    -0.153051176488E+04    0.40755E+03   -0.97044E+01 79755   0.470E+01    0.360E+02
DAV:   8    -0.152906779417E+04    0.14440E+01   -0.47931E+01 76800   0.311E+01    0.259E+02
DAV:   9    -0.152425692098E+04    0.48109E+01   -0.38479E+01 74145   0.266E+01    0.205E+02
DAV:  10    -0.152434842804E+04   -0.91507E-01   -0.94892E+00 82260   0.120E+01    0.196E+02
DAV:  11    -0.152414870391E+04    0.19972E+00   -0.71617E-01 90840   0.254E+00    0.229E+02
DAV:  12    -0.152628006387E+04   -0.21314E+01   -0.79024E+00 75720   0.123E+01    0.544E+01
DAV:  13    -0.152692116088E+04   -0.64110E+00   -0.12160E+00 74610   0.343E+00    0.493E+01
DAV:  14    -0.152649472042E+04    0.42644E+00   -0.15836E+00 72945   0.655E+00    0.324E+01
DAV:  15    -0.152547128949E+04    0.10234E+01   -0.28523E+00 77760   0.922E+00    0.394E+01
DAV:  16    -0.152534094240E+04    0.13035E+00   -0.46645E-01 81615   0.259E+00    0.427E+01
DAV:  17    -0.152531547763E+04    0.25465E-01   -0.68189E-02 87570   0.815E-01    0.398E+01
DAV:  18    -0.152524514454E+04    0.70333E-01   -0.41970E-02 75105   0.107E+00    0.344E+01
DAV:  19    -0.152515057594E+04    0.94569E-01   -0.32411E-01 72540   0.303E+00    0.224E+01
DAV:  20    -0.152514691591E+04    0.36600E-02   -0.98552E-02 84225   0.161E+00    0.158E+01
DAV:  21    -0.152514946363E+04   -0.25477E-02   -0.19522E-02 79530   0.413E-01    0.126E+01
DAV:  22    -0.152514428687E+04    0.51768E-02   -0.80350E-03 75300   0.757E-01    0.952E+00
DAV:  23    -0.152514330280E+04    0.98407E-03   -0.41221E-03 83205   0.336E-01    0.598E+00
DAV:  24    -0.152514312162E+04    0.18118E-03   -0.88643E-04 88635   0.133E-01    0.525E+00
DAV:  25    -0.152514287752E+04    0.24409E-03   -0.50127E-04 78195   0.130E-01    0.410E+00
DAV:  26    -0.152514274492E+04    0.13260E-03   -0.49274E-04 76290   0.972E-02    0.343E+00
DAV:  27    -0.152514259517E+04    0.14975E-03   -0.66722E-04 72840   0.812E-02    0.181E+00
DAV:  28    -0.152514257628E+04    0.18894E-04   -0.21728E-04 83220   0.653E-02    0.739E-01
DAV:  29    -0.152514256778E+04    0.85015E-05   -0.10072E-04 66135   0.337E-02
   1 F= -.15251426E+04 E0= -.15250845E+04  d E =-.116126E+00  mag=    14.1225

S3, as DFT relaxed it:
Cm; a 16.253, b 3.899, c 16.554, α 90.0, β 90.1, γ 90.0
Gd 2a 0.405 0.000 0.001
Gd 2a 0.145 0.500 0.942
Tc 2a 0.060 0.000 0.589
Tc 2a 0.080 0.500 0.689
Tc 2a 0.431 0.000 0.615
Tc 2a 0.326 0.500 0.640
Tc 2a 0.495 0.500 0.349
Tc 2a 0.166 0.500 0.563
Tc 2a 0.471 0.000 0.251
Tc 2a 0.077 0.000 0.219
Pt 2a 0.257 0.500 0.416
Pt 2a 0.322 0.000 0.157
Pt 2a 0.495 0.000 0.843
Pt 2a 0.203 0.500 0.192
Pt 2a 0.109 0.500 0.328
Pt 2a 0.284 0.500 0.046
Pt 2a 0.440 0.500 0.131
Pt 2a 0.227 0.000 0.303
Pt 2a 0.411 0.500 0.504
Pt 2a 0.381 0.500 0.874
Pt 2a 0.467 0.500 0.725
Pt 2a 0.353 0.500 0.272
Pt 2a 0.167 0.000 0.073
Pt 2a 0.055 0.500 0.106
Pt 2a 0.264 0.000 0.898
Pt 2a 0.139 0.000 0.448
Pt 2a 0.111 0.000 0.813
Pt 2a 0.289 0.000 0.531
Pt 2a 0.025 0.500 0.475
Pt 2a 0.230 0.500 0.783
Pt 2a 0.381 0.000 0.386
Pt 2a 0.199 0.000 0.671
Pt 2a 0.346 0.000 0.752
Pt 2a 0.025 0.000 0.971
Gd has 14 neighbours at 2.80–3.90 Å; Tc has 12 neighbours at 2.52–2.91 Å; Pt has 4 to 12 neighbours at 2.59–3.08 Å, not counting longer bonds.

The relaxation of S3 on the coarser k-mesh, printed by the script:
step    energy/eV  volume/Å³  force/(eV/Å)  pressure/GPa  cycles
   1  -1524.98142    522.741        0.6284         0.144      90
   2  -1525.04665    524.339        0.1095         0.083      21
   3  -1525.04669    524.339        0.1093         0.061      31
   4   -1525.0492    524.464        0.0149         0.053      19

VASP's OSZICAR for S3, on the final 9×4×2 k-mesh:
       N       E                     dE             d eps       ncg     rms          rms(c)
DAV:   1     0.126794166661E+05    0.12679E+05   -0.38794E+05 61155   0.256E+03
DAV:   2     0.295087925107E+02   -0.12650E+05   -0.12263E+05 59580   0.101E+03
DAV:   3    -0.171664605153E+04   -0.17462E+04   -0.16252E+04 71025   0.370E+02
DAV:   4    -0.191718980439E+04   -0.20054E+03   -0.18109E+03 78150   0.130E+02
DAV:   5    -0.193684925132E+04   -0.19659E+02   -0.18275E+02 91440   0.376E+01
DAV:   6    -0.193821908014E+04   -0.13698E+01   -0.13170E+01 97380   0.940E+00    0.427E+02
DAV:   7    -0.153072860084E+04    0.40749E+03   -0.10843E+02 80025   0.504E+01    0.359E+02
DAV:   8    -0.153133081717E+04   -0.60222E+00   -0.50292E+01 77550   0.331E+01    0.268E+02
DAV:   9    -0.152495600152E+04    0.63748E+01   -0.45150E+01 73275   0.300E+01    0.213E+02
DAV:  10    -0.152489149745E+04    0.64504E-01   -0.90750E+00 83130   0.118E+01    0.210E+02
DAV:  11    -0.152404646584E+04    0.84503E+00   -0.10732E+00 87105   0.360E+00    0.263E+02
DAV:  12    -0.152647774994E+04   -0.24313E+01   -0.89776E+00 74850   0.125E+01    0.679E+01
DAV:  13    -0.152716264526E+04   -0.68490E+00   -0.11822E+00 76080   0.371E+00    0.528E+01
DAV:  14    -0.152636544600E+04    0.79720E+00   -0.25441E+00 72450   0.836E+00    0.367E+01
DAV:  15    -0.152558628022E+04    0.77917E+00   -0.18052E+00 79875   0.711E+00    0.451E+01
DAV:  16    -0.152550451867E+04    0.81762E-01   -0.26157E-01 80745   0.189E+00    0.491E+01
DAV:  17    -0.152543313122E+04    0.71387E-01   -0.47626E-02 84465   0.931E-01    0.454E+01
DAV:  18    -0.152518163277E+04    0.25150E+00   -0.44641E-01 72075   0.344E+00    0.331E+01
DAV:  19    -0.152511217292E+04    0.69460E-01   -0.33460E-01 77520   0.316E+00    0.215E+01
DAV:  20    -0.152510389641E+04    0.82765E-02   -0.66427E-02 84525   0.101E+00    0.161E+01
DAV:  21    -0.152510554456E+04   -0.16482E-02   -0.29815E-02 81630   0.673E-01    0.781E+00
DAV:  22    -0.152510199922E+04    0.35453E-02   -0.13436E-02 75495   0.828E-01    0.695E+00
DAV:  23    -0.152510107147E+04    0.92775E-03   -0.43530E-03 85680   0.376E-01    0.330E+00
DAV:  24    -0.152510080811E+04    0.26336E-03   -0.11225E-03 85905   0.136E-01    0.303E+00
DAV:  25    -0.152510065875E+04    0.14936E-03   -0.18275E-03 75315   0.238E-01    0.153E+00
DAV:  26    -0.152510053467E+04    0.12409E-03   -0.43001E-04 74190   0.742E-02    0.141E+00
DAV:  27    -0.152510040329E+04    0.13137E-03   -0.46692E-04 79320   0.786E-02    0.856E-01
DAV:  28    -0.152510037433E+04    0.28962E-04   -0.24788E-04 78765   0.666E-02    0.480E-01
DAV:  29    -0.152510036496E+04    0.93695E-05   -0.89882E-05 62880   0.423E-02
   1 F= -.15251004E+04 E0= -.15250327E+04  d E =-.135270E+00  mag=    14.1255

S825, as DFT relaxed it:
C2/m; a 14.263, b 3.913, c 10.148, α 90.0, β 112.0, γ 90.0
Gd 2a 0.000 0.000 0.000
Tc 4i 0.580 0.000 0.478
Tc 4i 0.555 0.500 0.626
Pt 4i 0.851 0.500 0.879
Pt 4i 0.971 0.500 0.191
Pt 4i 0.885 0.000 0.695
Pt 4i 0.766 0.000 0.411
Pt 4i 0.800 0.500 0.246
Pt 4i 0.679 0.500 0.934
Gd has 14 neighbours at 2.81–3.91 Å; Tc has 11 neighbours at 2.45–2.84 Å; Pt has 3 to 12 neighbours at 2.68–2.98 Å, not counting longer bonds.

The relaxation of S825 on the coarser k-mesh, printed by the script:
step   energy/eV  volume/Å³  force/(eV/Å)  pressure/GPa  cycles
   1  -762.24203    261.536        0.8164        -0.092      73
   2  -762.31397    262.164        0.0752         0.222      15
   3  -762.31485    262.403        0.0203         0.045      15
   4  -762.31509    262.454        0.0038        -0.051      20

VASP's OSZICAR for S825, on the final 9×5×4 k-mesh:
DAV:   6    -0.968725758575E+03   -0.14309E+00   -0.14267E+00109110   0.428E+00    0.301E+02
DAV:   7    -0.776081717909E+03    0.19264E+03   -0.10840E+02 97875   0.831E+01    0.216E+02
DAV:   8    -0.975349822624E+03   -0.19927E+03   -0.91125E+01 95355   0.667E+01    0.321E+02
DAV:   9    -0.933789672480E+03    0.41560E+02   -0.45171E+01 85545   0.200E+01    0.590E+02
DAV:  10    -0.875979101811E+03    0.57811E+02   -0.19719E+01 94305   0.140E+01    0.561E+02
DAV:  11    -0.770137293041E+03    0.10584E+03   -0.17346E+02 81375   0.459E+01    0.214E+02
DAV:  12    -0.763768988629E+03    0.63683E+01   -0.11909E+01 89745   0.187E+01    0.231E+02
DAV:  13    -0.758446888843E+03    0.53221E+01   -0.96524E+00100560   0.131E+01    0.223E+02
DAV:  14    -0.771087964462E+03   -0.12641E+02   -0.34858E+01 91185   0.318E+01    0.272E+02
DAV:  15    -0.775780588796E+03   -0.46926E+01   -0.10018E+00 96915   0.111E+01    0.294E+02
DAV:  16    -0.773655433344E+03    0.21252E+01   -0.62789E-01 95205   0.602E+00    0.347E+02
DAV:  17    -0.759869397137E+03    0.13786E+02   -0.58956E+01 85800   0.571E+01    0.352E+02
DAV:  18    -0.761229592379E+03   -0.13602E+01   -0.14087E+00 95040   0.440E+00    0.372E+02
DAV:  19    -0.761819883131E+03   -0.59029E+00   -0.41191E-01 96315   0.757E+00    0.424E+02
DAV:  20    -0.762553188145E+03   -0.73331E+00   -0.64089E-01 95670   0.842E+00    0.482E+02
DAV:  21    -0.762454371795E+03    0.98816E-01   -0.71174E-02 96285   0.718E-01    0.479E+02
DAV:  22    -0.763098153152E+03   -0.64378E+00   -0.26874E-01 96240   0.187E+00    0.484E+02
DAV:  23    -0.762934899961E+03    0.16325E+00   -0.26110E-01 86655   0.119E+00    0.472E+02
DAV:  24    -0.762863695134E+03    0.71205E-01   -0.16116E-02 78465   0.512E-01    0.472E+02
DAV:  25    -0.762927211479E+03   -0.63516E-01   -0.13590E-02 87645   0.493E-01    0.466E+02
DAV:  26    -0.762808688582E+03    0.11852E+00   -0.13537E+00 87390   0.479E+00    0.387E+02
DAV:  27    -0.762703592959E+03    0.10510E+00   -0.29030E-01 94590   0.601E+00    0.323E+02
DAV:  28    -0.762533933171E+03    0.16966E+00   -0.90727E-02103395   0.287E+00    0.289E+02
DAV:  29    -0.762437564239E+03    0.96369E-01   -0.25454E-02104535   0.126E+00    0.260E+02
DAV:  30    -0.762426536418E+03    0.11028E-01   -0.64688E-03100455   0.675E-01    0.253E+02
DAV:  31    -0.761064463470E+03    0.13621E+01   -0.32243E-01 90480   0.618E+00    0.766E+01
DAV:  32    -0.760448294281E+03    0.61617E+00   -0.28984E-01 96240   0.899E+00    0.422E+01
DAV:  33    -0.760800294139E+03   -0.35200E+00   -0.96915E-02 89475   0.228E+00    0.355E+01
DAV:  34    -0.761216551133E+03   -0.41626E+00   -0.15292E-01 85515   0.524E+00    0.420E+01
DAV:  35    -0.761511868472E+03   -0.29532E+00   -0.12096E-01 91560   0.413E+00    0.433E+01
DAV:  36    -0.761384494749E+03    0.12737E+00   -0.42020E-02 91980   0.192E+00    0.348E+01
DAV:  37    -0.761410296705E+03   -0.25802E-01   -0.64981E-02 87045   0.277E+00    0.266E+01
DAV:  38    -0.761366317136E+03    0.43980E-01   -0.39667E-02 94755   0.215E+00    0.229E+01
DAV:  39    -0.761358741851E+03    0.75753E-02   -0.57876E-03 88470   0.190E-01    0.228E+01
DAV:  40    -0.761357027826E+03    0.17140E-02   -0.52391E-04 98355   0.114E-01    0.229E+01
DAV:  41    -0.761334542950E+03    0.22485E-01   -0.23686E-03 81270   0.812E-01    0.216E+01
DAV:  42    -0.761375691599E+03   -0.41149E-01   -0.58870E-04 78690   0.292E-01    0.214E+01
DAV:  43    -0.761012100973E+03    0.36359E+00   -0.13744E-02 84540   0.162E+00    0.176E+01
DAV:  44    -0.761155535329E+03   -0.14343E+00   -0.30167E-03 83040   0.632E-01    0.174E+01
DAV:  45    -0.761234075946E+03   -0.78541E-01   -0.31463E-03 82920   0.920E-01    0.177E+01
DAV:  46    -0.761518315542E+03   -0.28424E+00   -0.34940E-02 83535   0.298E+00    0.145E+01
DAV:  47    -0.761902558464E+03   -0.38424E+00   -0.64345E-02 84585   0.315E+00    0.113E+01
DAV:  48    -0.762236836885E+03   -0.33428E+00   -0.66386E-02 86595   0.272E+00    0.101E+01
DAV:  49    -0.762299633918E+03   -0.62797E-01   -0.18249E-02 91830   0.132E+00    0.829E+00
DAV:  50    -0.762318311546E+03   -0.18678E-01   -0.37185E-03 94470   0.436E-01    0.802E+00
DAV:  51    -0.762384704456E+03   -0.66393E-01   -0.17742E-02 80040   0.144E+00    0.598E+00
DAV:  52    -0.762390257429E+03   -0.55530E-02   -0.33112E-02 86175   0.200E+00    0.744E+00
DAV:  53    -0.762383444376E+03    0.68131E-02   -0.57023E-03 95835   0.588E-01    0.567E+00
DAV:  54    -0.762385194769E+03   -0.17504E-02   -0.22813E-03 81165   0.581E-01    0.563E+00
DAV:  55    -0.762371786736E+03    0.13408E-01   -0.53044E-03 85320   0.103E+00    0.403E+00
DAV:  56    -0.762366912721E+03    0.48740E-02   -0.26053E-03 95490   0.579E-01    0.259E+00
DAV:  57    -0.762367256481E+03   -0.34376E-03   -0.88980E-04 87000   0.181E-01    0.201E+00
DAV:  58    -0.762361561826E+03    0.56947E-02   -0.13083E-03 83655   0.529E-01    0.191E+00
DAV:  59    -0.762360462190E+03    0.10996E-02   -0.33380E-04 91305   0.134E-01    0.140E+00
DAV:  60    -0.762359097682E+03    0.13645E-02   -0.11091E-04 81045   0.129E-01    0.130E+00
DAV:  61    -0.762354563147E+03    0.45345E-02   -0.90012E-04 75960   0.468E-01    0.980E-01
DAV:  62    -0.762353478581E+03    0.10846E-02   -0.33235E-04 88815   0.155E-01    0.104E+00
DAV:  63    -0.762353298260E+03    0.18032E-03   -0.45914E-05 63015   0.245E-02    0.103E+00
DAV:  64    -0.762353299530E+03   -0.12703E-05   -0.31941E-06 47400   0.667E-03
   1 F= -.76235330E+03 E0= -.76232415E+03  d E =-.583047E-01  mag=    -6.9464

GdPt5, as DFT relaxed it:
P6/mmm; a 5.334, b 5.334, c 4.378, α 90.0, β 90.0, γ 120.0
Gd 1a 0.000 0.000 0.000
Pt 2c 0.333 0.667 0.000
Pt 3g 0.000 0.500 0.500
Gd has 18 neighbours at 3.08–3.45 Å; Pt has 9 or 12 neighbours at 2.67–3.45 Å.

The relaxation of GdPt5 on the coarser k-mesh, printed by the script:
step   energy/eV  volume/Å³  force/(eV/Å)  pressure/GPa  cycles
   1  -599.72085    212.622        0.0676         1.555      24
   2  -599.80181     215.29        0.0346         0.215      15
   3  -599.78286    217.037        0.0873        -1.526      14
   4  -599.81102     215.58        0.0076         0.076      18
   5  -599.81204    215.685        0.0026         0.133      14
   6  -599.81171    215.785        0.0002         0.019      17

VASP's OSZICAR for GdPt5, on the final 7×7×4 k-mesh:
       N       E                     dE             d eps       ncg     rms          rms(c)
DAV:   1     0.410520294219E+04    0.41052E+04   -0.13908E+05 17972   0.281E+03
DAV:   2    -0.889531862675E+01   -0.41141E+04   -0.39110E+04 15080   0.933E+02
DAV:   3    -0.641466970457E+03   -0.63257E+03   -0.57621E+03 14336   0.323E+02
DAV:   4    -0.728257380768E+03   -0.86790E+02   -0.75169E+02 17176   0.115E+02
DAV:   5    -0.736859939753E+03   -0.86026E+01   -0.82256E+01 23192   0.358E+01
DAV:   6    -0.737280906851E+03   -0.42097E+00   -0.41619E+00 21784   0.728E+00    0.276E+02
DAV:   7    -0.596812502658E+03    0.14047E+03   -0.60817E+01 16984   0.366E+01    0.189E+02
DAV:   8    -0.599456392478E+03   -0.26439E+01   -0.15754E+01 17912   0.330E+01    0.106E+02
DAV:   9    -0.599287367790E+03    0.16902E+00   -0.36736E+00 18768   0.125E+01    0.724E+01
DAV:  10    -0.599519203974E+03   -0.23184E+00   -0.40682E-01 22524   0.346E+00    0.518E+01
DAV:  11    -0.599770730635E+03   -0.25153E+00   -0.49873E-01 18528   0.479E+00    0.215E+01
DAV:  12    -0.599849555407E+03   -0.78825E-01   -0.34033E-01 17536   0.400E+00    0.185E+01
DAV:  13    -0.599850687848E+03   -0.11324E-02   -0.26942E-02 20492   0.689E-01    0.129E+01
DAV:  14    -0.599852981578E+03   -0.22937E-02   -0.69076E-03 18104   0.401E-01    0.602E+00
DAV:  15    -0.599853266274E+03   -0.28470E-03   -0.31307E-03 18916   0.364E-01    0.686E-01
DAV:  16    -0.599853421200E+03   -0.15493E-03   -0.71897E-04 21084   0.164E-01    0.240E-01
DAV:  17    -0.599853461346E+03   -0.40145E-04   -0.12110E-04 17480   0.486E-02    0.458E-01
DAV:  18    -0.599853451037E+03    0.10308E-04   -0.37054E-05 15468   0.304E-02    0.749E-02
DAV:  19    -0.599853457748E+03   -0.67104E-05   -0.64806E-06  8748   0.142E-02    0.101E-01
DAV:  20    -0.599853458549E+03   -0.80086E-06   -0.19006E-06  7004   0.948E-03
   1 F= -.59985346E+03 E0= -.59983368E+03  d E =-.395671E-01  mag=    13.9771

TcPt2, as DFT relaxed it:
C2/m; a 9.151, b 8.246, c 7.817, α 90.0, β 115.5, γ 90.0
Tc 4i 0.503 0.500 0.773
Tc 8j 0.655 0.653 0.080
Pt 8j 0.164 0.835 0.585
Pt 8j 0.004 0.673 0.756
Pt 4i 0.828 0.500 0.412
Pt 4i 0.172 0.500 0.085
Tc has 12 neighbours at 2.52–3.00 Å; Pt has 12 neighbours at 2.69–2.89 Å.

The relaxation of TcPt2 on the coarser k-mesh, printed by the script:
step   energy/eV  volume/Å³  force/(eV/Å)  pressure/GPa  cycles
   1  -772.56223     265.51         0.753        -0.306      13
   2  -772.63687    266.204        0.0428         0.136      15
   3  -772.63714    266.288        0.0102         -0.04      19

VASP's OSZICAR for TcPt2, on the final 6×6×5 k-mesh:
       N       E                     dE             d eps       ncg     rms          rms(c)
DAV:   1    -0.795570965948E+03   -0.79557E+03   -0.40507E+01 30256   0.415E+01    0.374E+01
DAV:   2    -0.866932026747E+03   -0.71361E+02   -0.28903E+02 30528   0.999E+01    0.716E+01
DAV:   3    -0.773245780454E+03    0.93686E+02   -0.14213E+02 29624   0.477E+01    0.245E+01
DAV:   4    -0.773286843626E+03   -0.41063E-01   -0.17332E+01 29080   0.152E+01    0.143E+01
DAV:   5    -0.773046760985E+03    0.24008E+00   -0.20552E+00 27296   0.513E+00    0.109E+01
DAV:   6    -0.772905856258E+03    0.14090E+00   -0.28297E-01 29504   0.215E+00    0.943E+00
DAV:   7    -0.772839336999E+03    0.66519E-01   -0.94397E-02 29776   0.199E+00    0.823E+00
DAV:   8    -0.772652617638E+03    0.18672E+00   -0.36616E-01 27776   0.311E+00    0.606E+00
DAV:   9    -0.772648308822E+03    0.43088E-02   -0.10392E-01 28536   0.182E+00    0.544E+00
DAV:  10    -0.772644051142E+03    0.42577E-02   -0.16218E-02 25752   0.594E-01    0.431E+00
DAV:  11    -0.772639372137E+03    0.46790E-02   -0.14473E-02 24136   0.574E-01    0.200E+00
DAV:  12    -0.772639231841E+03    0.14030E-03   -0.72564E-03 25232   0.344E-01    0.507E-01
DAV:  13    -0.772639296179E+03   -0.64339E-04   -0.11266E-03 27784   0.155E-01    0.601E-01
DAV:  14    -0.772639357717E+03   -0.61538E-04   -0.14835E-04 25136   0.693E-02    0.359E-01
DAV:  15    -0.772639389493E+03   -0.31776E-04   -0.14409E-04 27936   0.544E-02    0.590E-01
DAV:  16    -0.772639276809E+03    0.11268E-03   -0.21802E-04 28840   0.815E-02    0.280E-01
DAV:  17    -0.772639278502E+03   -0.16926E-05   -0.53389E-05 18200   0.279E-02
   1 F= -.77263928E+03 E0= -.77260970E+03  d E =-.591529E-01

TcPt3, as DFT relaxed it:
Cm; a 11.714, b 3.870, c 16.187, α 90.0, β 103.9, γ 90.0
Tc 2a 0.686 0.000 0.002
Tc 2a 0.876 0.000 0.115
Tc 2a 0.832 0.500 0.004
Tc 2a 0.019 0.500 0.502
Tc 2a 0.207 0.500 0.616
Tc 2a 0.166 0.000 0.503
Pt 2a 0.719 0.500 0.123
Pt 2a 0.042 0.500 0.120
Pt 2a 0.923 0.500 0.247
Pt 2a 0.087 0.000 0.245
Pt 2a 0.758 0.000 0.249
Pt 2a 0.798 0.500 0.378
Pt 2a 0.967 0.000 0.380
Pt 2a 0.129 0.500 0.376
Pt 2a 0.006 0.000 0.000
Pt 2a 0.049 0.000 0.621
Pt 2a 0.875 0.500 0.621
Pt 2a 0.091 0.500 0.747
Pt 2a 0.254 0.000 0.746
Pt 2a 0.922 0.000 0.748
Pt 2a 0.965 0.500 0.876
Pt 2a 0.135 0.000 0.879
Pt 2a 0.299 0.500 0.879
Pt 2a 0.837 0.000 0.500
Tc has 12 neighbours at 2.51–2.89 Å; Pt has 12 neighbours at 2.60–2.89 Å.

The relaxation of TcPt3 on the coarser k-mesh, printed by the script:
step    energy/eV  volume/Å³  force/(eV/Å)  pressure/GPa  cycles
   1   -1079.2191    355.157        0.6491         0.197      23
   2  -1079.28399    356.179        0.1208          0.06      20
   3  -1079.28526    356.176        0.0175         0.031      22

VASP's OSZICAR for TcPt3, on the final 9×6×2 k-mesh:
       N       E                     dE             d eps       ncg     rms          rms(c)
DAV:   1    -0.109173610001E+04   -0.10917E+04   -0.22239E+01 39592   0.271E+01    0.353E+01
DAV:   2    -0.118267323098E+04   -0.90937E+02   -0.19116E+02 41560   0.762E+01    0.812E+01
DAV:   3    -0.110065976826E+04    0.82013E+02   -0.10419E+02 41008   0.497E+01    0.455E+01
DAV:   4    -0.108121258888E+04    0.19447E+02   -0.50674E+01 40272   0.282E+01    0.203E+01
DAV:   5    -0.107993658398E+04    0.12760E+01   -0.16628E+01 38808   0.151E+01    0.143E+01
DAV:   6    -0.108008648548E+04   -0.14990E+00   -0.66153E+00 36144   0.104E+01    0.138E+01
DAV:   7    -0.107938910291E+04    0.69738E+00   -0.34537E+00 36208   0.811E+00    0.777E+00
DAV:   8    -0.107962655200E+04   -0.23745E+00   -0.10452E+00 39280   0.548E+00    0.697E+00
DAV:   9    -0.107942217889E+04    0.20437E+00   -0.76017E-01 39704   0.487E+00    0.495E+00
DAV:  10    -0.107946184005E+04   -0.39661E-01   -0.39289E-01 40128   0.362E+00    0.314E+00
DAV:  11    -0.107936301285E+04    0.98827E-01   -0.19820E-01 39896   0.254E+00    0.145E+00
DAV:  12    -0.107935478768E+04    0.82252E-02   -0.60209E-02 36976   0.131E+00    0.102E+00
DAV:  13    -0.107935596645E+04   -0.11788E-02   -0.12972E-02 36800   0.583E-01    0.954E-01
DAV:  14    -0.107935509546E+04    0.87099E-03   -0.41188E-03 39096   0.371E-01    0.859E-01
DAV:  15    -0.107935386607E+04    0.12294E-02   -0.22551E-03 38792   0.285E-01    0.661E-01
DAV:  16    -0.107935276888E+04    0.10972E-02   -0.32354E-03 41088   0.293E-01    0.414E-01
DAV:  17    -0.107935207095E+04    0.69793E-03   -0.23309E-03 40080   0.257E-01    0.210E-01
DAV:  18    -0.107935208400E+04   -0.13043E-04   -0.89355E-04 40880   0.150E-01    0.124E-01
DAV:  19    -0.107935199533E+04    0.88660E-04   -0.24139E-04 36736   0.800E-02    0.813E-02
DAV:  20    -0.107935200782E+04   -0.12482E-04   -0.94950E-05 32960   0.456E-02    0.693E-02
DAV:  21    -0.107935200238E+04    0.54354E-05   -0.24122E-05 19648   0.345E-02
   1 F= -.10793520E+04 E0= -.10793094E+04  d E =-.852494E-01

Tc3Pt, as DFT relaxed it:
P63/mmc; a 5.500, b 5.500, c 4.356, α 90.0, β 90.0, γ 120.0
Tc 6h 0.158 0.316 0.250
Pt 2d 0.333 0.667 0.750
Tc has 12 neighbours at 2.61–2.89 Å; Pt has 12 neighbours at 2.74–2.75 Å.

The relaxation of Tc3Pt on the coarser k-mesh, printed by the script:
step   energy/eV  volume/Å³  force/(eV/Å)  pressure/GPa  cycles
   1  -260.27409    116.165         0.399        -6.555      10
   2  -260.33375    113.491        0.1008         1.893      14
   3  -260.34013    114.106        0.0133        -0.038      18
   4  -260.33997    114.112        0.0029        -0.052      15

VASP's OSZICAR for Tc3Pt, on the final 8×7×7 k-mesh:
       N       E                     dE             d eps       ncg     rms          rms(c)
DAV:   1    -0.260372260495E+03   -0.26037E+03   -0.12506E+00  6888   0.797E+00    0.118E+01
DAV:   2    -0.260374184408E+03   -0.19239E-02   -0.96815E-02  9528   0.267E+00    0.343E+00
DAV:   3    -0.260375010720E+03   -0.82631E-03   -0.99000E-03  8056   0.660E-01    0.113E+00
DAV:   4    -0.260374559978E+03    0.45074E-03   -0.28181E-03  9664   0.557E-01    0.573E-01
DAV:   5    -0.260374602009E+03   -0.42031E-04   -0.46081E-04  8328   0.140E-01    0.124E-01
DAV:   6    -0.260374600786E+03    0.12230E-05   -0.12546E-04  9808   0.666E-02    0.151E-01
DAV:   7    -0.260374605043E+03   -0.42573E-05   -0.74951E-06  5792   0.217E-02    0.103E-01
DAV:   8    -0.260374613723E+03   -0.86796E-05   -0.25861E-06  3784   0.129E-02    0.643E-03
DAV:   9    -0.260374614635E+03   -0.91178E-06   -0.88450E-07  3656   0.923E-03
   1 F= -.26037461E+03 E0= -.26036596E+03  d E =-.173093E-01

TcPt4, as DFT relaxed it:
I4/m; a 6.182, b 6.182, c 3.883, α 90.0, β 90.0, γ 90.0
Tc 2a 0.000 0.000 0.000
Pt 8h 0.796 0.603 0.000
Tc has 12 neighbours at 2.74–2.76 Å; Pt has 12 neighbours at 2.72–2.82 Å.

The relaxation of TcPt4 on the coarser k-mesh, printed by the script:
step   energy/eV  volume/Å³  force/(eV/Å)  pressure/GPa  cycles
   1  -230.83715     75.154        0.1056        -3.667      12
   2  -230.85099     74.107        0.0144         0.392      15
   3  -230.85114     74.204        0.0013        -0.005      16

VASP's OSZICAR for TcPt4, on the final 10×8×8 k-mesh:
       N       E                     dE             d eps       ncg     rms          rms(c)
DAV:   1    -0.230944442714E+03   -0.23094E+03   -0.14836E+00 33315   0.794E+00    0.120E+01
DAV:   2    -0.231280816700E+03   -0.33637E+00   -0.28217E+00 48203   0.737E+00    0.661E+00
DAV:   3    -0.230946851154E+03    0.33397E+00   -0.29642E+00 48137   0.912E+00    0.579E+00
DAV:   4    -0.230862526218E+03    0.84325E-01   -0.43506E-01 44339   0.285E+00    0.558E-01
DAV:   5    -0.230876514869E+03   -0.13989E-01   -0.14312E-02 38645   0.663E-01    0.455E-01
DAV:   6    -0.230876664562E+03   -0.14969E-03   -0.11023E-03 44165   0.238E-01    0.385E-01
DAV:   7    -0.230876676959E+03   -0.12397E-04   -0.55920E-05 42647   0.552E-02    0.155E-01
DAV:   8    -0.230876676687E+03    0.27224E-06   -0.81747E-05 42109   0.574E-02    0.599E-02
DAV:   9    -0.230876672924E+03    0.37626E-05   -0.65085E-06 32787   0.168E-02    0.208E-02
DAV:  10    -0.230876674352E+03   -0.14275E-05   -0.93670E-07 21485   0.915E-03
   1 F= -.23087667E+03 E0= -.23086681E+03  d E =-.197366E-01

Gd2Pt17, as DFT relaxed it:
P63/mmc; a 9.195, b 9.195, c 8.799, α 90.0, β 90.0, γ 120.0
Gd 2b 0.000 0.000 0.250
Gd 2d 0.667 0.333 0.250
Pt 12j 0.028 0.674 0.250
Pt 12k 0.326 0.163 0.019
Pt 6g 0.500 0.000 0.000
Pt 4f 0.667 0.333 0.589
Gd has 20 neighbours at 2.98–4.40 Å; Pt has 8 to 12 neighbours at 2.62–3.51 Å, not counting longer bonds.

The relaxation of Gd2Pt17 on the coarser k-mesh, printed by the script:
step    energy/eV  volume/Å³  force/(eV/Å)  pressure/GPa  cycles
   1  -1912.64463    654.011        0.1305        -3.453      21
   2  -1912.75863    643.092        0.0224         0.303      18
   3  -1912.76092    643.933        0.0086         0.183      13
   4  -1912.76271    644.599        0.0028        -0.145      15
   5  -1912.76265    644.283        0.0009        -0.055      19

VASP's OSZICAR for Gd2Pt17, on the final 4×4×4 k-mesh:
       N       E                     dE             d eps       ncg     rms          rms(c)
DAV:   1     0.187853779322E+05    0.18785E+05   -0.38887E+05 21632   0.272E+03
DAV:   2     0.105503911202E+04   -0.17730E+05   -0.17141E+05 20688   0.955E+02
DAV:   3    -0.194308152260E+04   -0.29981E+04   -0.27972E+04 20648   0.410E+02
DAV:   4    -0.232495786360E+04   -0.38188E+03   -0.32581E+03 24268   0.138E+02
DAV:   5    -0.237082941361E+04   -0.45872E+02   -0.42577E+02 32384   0.498E+01
DAV:   6    -0.237315491681E+04   -0.23255E+01   -0.22595E+01 36136   0.116E+01    0.479E+02
DAV:   7    -0.190758427308E+04    0.46557E+03   -0.16514E+02 27744   0.395E+01    0.326E+02
DAV:   8    -0.191193604833E+04   -0.43518E+01   -0.80697E+01 26528   0.546E+01    0.161E+02
DAV:   9    -0.191279290388E+04   -0.85686E+00   -0.14098E+01 25624   0.112E+01    0.118E+02
DAV:  10    -0.191282800138E+04   -0.35098E-01   -0.19390E+00 28600   0.525E+00    0.844E+01
DAV:  11    -0.191287749741E+04   -0.49496E-01   -0.57927E-01 27960   0.291E+00    0.494E+01
DAV:  12    -0.191283486779E+04    0.42630E-01   -0.14334E+00 27704   0.544E+00    0.126E+01
DAV:  13    -0.191284054778E+04   -0.56800E-02   -0.36160E-01 31392   0.277E+00    0.177E+01
DAV:  14    -0.191284586262E+04   -0.53148E-02   -0.52603E-02 31152   0.502E-01    0.169E+01
DAV:  15    -0.191284766032E+04   -0.17977E-02   -0.70015E-03 33264   0.258E-01    0.148E+01
DAV:  16    -0.191285110104E+04   -0.34407E-02   -0.29422E-02 24704   0.543E-01    0.351E+00
DAV:  17    -0.191285193819E+04   -0.83715E-03   -0.80712E-03 28744   0.284E-01    0.435E+00
DAV:  18    -0.191285197046E+04   -0.32261E-04   -0.16745E-03 27728   0.252E-01    0.123E+00
DAV:  19    -0.191285213018E+04   -0.15972E-03   -0.10958E-03 26728   0.113E-01    0.161E+00
DAV:  20    -0.191285220125E+04   -0.71075E-04   -0.33233E-04 24512   0.561E-02    0.163E-01
DAV:  21    -0.191285220779E+04   -0.65389E-05   -0.32056E-05 13592   0.239E-02
   1 F= -.19128522E+04 E0= -.19127649E+04  d E =-.174637E+00  mag=    27.9346

Pt, as DFT relaxed it:
Fm-3m; a 3.929, b 3.929, c 3.929, α 90.0, β 90.0, γ 90.0
Pt 4a 0.000 0.000 0.000
Pt has 12 neighbours at 2.78 Å.

The relaxation of Pt on the coarser k-mesh, printed by the script:
step  energy/eV  volume/Å³  force/(eV/Å)  pressure/GPa  cycles
   1  -51.03952     15.411             0        -4.465       8
   2  -51.04329     15.131             0         0.501      10
   3  -51.04344     15.159             0        -0.025      10

VASP's OSZICAR for Pt, on the final 15×15×15 k-mesh:
       N       E                     dE             d eps       ncg     rms          rms(c)
DAV:   1    -0.510655162451E+02   -0.51066E+02   -0.23013E-01  6184   0.555E+00    0.506E+00
DAV:   2    -0.510632896704E+02    0.22266E-02   -0.76951E-03  7128   0.913E-01    0.192E+00
DAV:   3    -0.510632994609E+02   -0.97905E-05   -0.13034E-03  6496   0.329E-01    0.586E-01
DAV:   4    -0.510633361563E+02   -0.36695E-04   -0.10177E-04  6632   0.105E-01    0.638E-02
DAV:   5    -0.510633390270E+02   -0.28707E-05   -0.31972E-06  6792   0.185E-02    0.358E-02
DAV:   6    -0.510633423565E+02   -0.33295E-05   -0.12285E-06  6920   0.887E-03    0.318E-03
DAV:   7    -0.510633422298E+02    0.12670E-06   -0.33605E-08  3424   0.207E-03
   1 F= -.51063342E+02 E0= -.51059787E+02  d E =-.711080E-02
